# A search for the full decomposition for F1-1: Si3SnGeO9

Its self-consistent runs, the preliminary ones and those for corrections included. Energies and band edges depend on the cutoff and k-points, and different programs and functionals share no zero
| Program | Functional | Cutoff (eV) | Cell | Å³/atom | k-points | Energy (eV) | Pressure (GPa) | Largest force (eV/Å) |
| --- | --- | --- | --- | --- | --- | --- | --- | --- |
| VASP | r2scan+rvv10 (spin) | 500 | Ge2O4 | 9.317 | 24 | −61.27382 |  | 0.2154 |
| VASP | r2scan+rvv10 | 600 | Ge2O4 | 9.285 | 16 | −61.29690 | −0.192 | 0.0018 |
| VASP | r2scan+rvv10 | 600 | Ge2O4 | 9.285 | 72 | −61.30058 | 0.066 | 0.0069 |
| VASP | r2scan+rvv10 (spin) | 500 | Si3O6 | 12.652 | 13 | −88.07432 |  | 0.0494 |
| VASP | r2scan+rvv10 | 600 | Si3O6 | 12.206 | 7 | −88.09408 | −0.076 | 0.0245 |
| VASP | r2scan+rvv10 | 600 | Si3O6 | 12.206 | 27 | −88.09413 | −0.072 | 0.0242 |
| VASP | r2scan+rvv10 (spin) | 500 | Sn2O4 | 12.091 | 15 | −83.33456 |  | 0.0493 |
| VASP | r2scan+rvv10 | 600 | Sn2O4 | 12.022 | 12 | −83.33614 | −0.017 | 0.0026 |
| VASP | r2scan+rvv10 | 600 | Sn2O4 | 12.022 | 42 | −83.34061 | 0.068 | 0.0047 |
| VASP | r2scan+rvv10 (spin) | 500 | Ge15Si1 | 22.773 | 8 | −210.24115 |  | 0.0923 |
| VASP | r2scan+rvv10 | 600 | Ge15Si1 | 22.446 | 8 | −210.28486 | −0.106 | 0.0142 |
| VASP | r2scan+rvv10 | 600 | Ge15Si1 | 22.446 | 22 | −210.39935 | 0.232 | 0.0101 |
| VASP | r2scan+rvv10 (spin) | 500 | Si7Ge1 | 20.460 | 6 | −74.30197 |  | 0.0639 |
| VASP | r2scan+rvv10 | 600 | Si7Ge1 | 20.287 | 6 | −74.30641 | 0.081 | 0.0022 |
| VASP | r2scan+rvv10 | 600 | Si7Ge1 | 20.287 | 14 | −74.31441 | 0.054 | 0.0012 |
